# Ordering by a cluster expansion and Monte Carlo: Sr5Ti9Hg3PbO27

DFT here is VASP in r²SCAN+rVV10.

## The cells

The lattice of Sr5Ti9Hg3PbO27 (F1), in its primitive cell (Å, degrees and fractional coordinates), with the shared sites' fillings Sr 0.556, Hg 0.333, Pb 0.111
P1; a 5.458, b 9.498, c 11.674, α 113.8, β 90.0, γ 106.6
Sr/Hg/Pb 0.170 0.839 0.949
Ti 0.000 0.506 0.673
O 0.018 0.978 0.167
O 0.791 0.644 0.717
O 0.680 0.832 0.942
Sr/Hg/Pb 0.499 0.506 0.839
Ti 0.341 0.174 0.562
O 0.318 0.677 0.049
O 0.210 0.352 0.608
O 0.996 0.492 0.829
Sr/Hg/Pb 0.838 0.173 0.729
Ti 0.670 0.842 0.452
O 0.668 0.325 0.948
O 0.453 0.974 0.496
O 0.320 0.166 0.720
Sr/Hg/Pb 0.172 0.840 0.618
Ti 0.004 0.509 0.341
O 0.010 0.986 0.825
O 0.878 0.687 0.384
O 0.682 0.830 0.608
Sr/Hg/Pb 0.502 0.506 0.506
Ti 0.337 0.175 0.229
O 0.310 0.680 0.727
O 0.125 0.310 0.279
O 0.967 0.498 0.498
Sr/Hg/Pb 0.838 0.174 0.395
Ti 0.672 0.842 0.118
O 0.690 0.306 0.607
O 0.536 0.015 0.161
O 0.363 0.162 0.385
Sr/Hg/Pb 0.171 0.840 0.283
Ti 0.003 0.509 0.007
O 0.976 0.019 0.496
O 0.806 0.651 0.051
O 0.633 0.825 0.273
Sr/Hg/Pb 0.504 0.509 0.173
Ti 0.336 0.174 0.896
O 0.353 0.640 0.390
O 0.172 0.333 0.940
O 0.024 0.499 0.165
Sr/Hg/Pb 0.835 0.175 0.061
Ti 0.673 0.840 0.785
O 0.645 0.350 0.270
O 0.516 0.005 0.832
O 0.303 0.159 0.052

The last line of VASP's OSZICAR on the fine mesh, in eV for the primitive cell
O1, 45 atoms: 1 F= -.72225431E+03 E0= -.72225431E+03  d E =-.153346E-47
F1-45, 45 atoms: 1 F= -.72222969E+03 E0= -.72222969E+03  d E =-.410077E-22
F1-1, 45 atoms: 1 F= -.72222762E+03 E0= -.72222762E+03  d E =-.311561E-38
O4, 45 atoms: 1 F= -.72221109E+03 E0= -.72221109E+03  d E =-.585772E-19
O5, 45 atoms: 1 F= -.72220567E+03 E0= -.72220567E+03  d E =-.120423E-33
O6, 45 atoms: 1 F= -.72220509E+03 E0= -.72220509E+03  d E =-.556723E-27
O7, 45 atoms: 1 F= -.72220499E+03 E0= -.72220499E+03  d E =-.517734E-47
O8, 45 atoms: 1 F= -.72220454E+03 E0= -.72220454E+03  d E =-.287435E-51
F1-SQS, 45 atoms: 1 F= -.72219167E+03 E0= -.72219167E+03  d E =-.119780E-43
O10, 45 atoms: 1 F= -.72219043E+03 E0= -.72219043E+03  d E =-.189656E-51
F1-200, 45 atoms: 1 F= -.72218713E+03 E0= -.72218713E+03  d E =-.140732E-38
F1-146, 45 atoms: 1 F= -.72217040E+03 E0= -.72217040E+03  d E =-.399989E-25
O13, 45 atoms: 1 F= -.72216044E+03 E0= -.72216044E+03  d E =-.125869E-42
O14, 45 atoms: 1 F= -.72212621E+03 E0= -.72212621E+03  d E =-.767068E-27
O15, 45 atoms: 1 F= -.72207449E+03 E0= -.72207449E+03  d E =-.817644E-50

Orderings in DFT, in meV per atom from the lowest. Those without an earlier name are named O with their rank
| Ordering | Atoms | Space group | Volume (Å³/atom) | Gap in r²SCAN+rVV10 (eV) | DFT | Predicted with it left out |
| --- | --- | --- | --- | --- | --- | --- |
| O1 | 45 | P1 | 11.75 | 2.324 | 0.00 | 0.97 |
| F1-45 | 45 | P1 | 11.72 | 2.271 | 0.55 | 0.68 |
| F1-1 | 45 | P1 | 11.76 | 2.423 | 0.59 | 1.00 |
| O4 | 45 | P1 | 11.73 | 2.329 | 0.96 | 1.08 |
| O5 | 45 | P1 | 11.75 | 2.338 | 1.08 | 1.10 |
| O6 | 45 | P1 | 11.75 | 2.392 | 1.09 | 1.43 |
| O7 | 45 | P1 | 11.74 | 2.336 | 1.10 | 1.17 |
| O8 | 45 | P1 | 11.74 | 2.393 | 1.11 | 1.24 |
| F1-SQS | 45 | P1 | 11.76 | 2.420 | 1.39 | 1.57 |
| O10 | 45 | P1 | 11.71 | 2.227 | 1.42 | 1.56 |
| F1-200 | 45 | P1 | 11.73 | 2.212 | 1.49 | 1.49 |
| F1-146 | 45 | P1 | 11.74 | 2.357 | 1.86 | 1.78 |
| O13 | 45 | P1 | 11.72 | 2.217 | 2.09 | 2.23 |
| O14 | 45 | P1 | 11.72 | 2.285 | 2.85 | 1.61 |
| O15 | 45 | P1 | 11.74 | 2.236 | 4.00 | 2.02 |

## The lowest new orderings as DFT relaxed them

## Every temperature

Canonical Monte Carlo (mchammer), cooling 16 boxes of 12×4×4 cells with 1728 shared sites, for about 35 kept sweeps at each temperature. Energies are from the lowest ordering in DFT, and ± is the standard error over the boxes. Vibrations are left out. The random limit has 1.58 meV per atom (± 0.55 over refits, in its height over the lowest ordering's fitted energy), and an entropy of 0.1874 k per atom, from which the rest is integrated. Its error grows on cooling, and can take it below zero
| T (K) | Energy (meV/atom) | Heat capacity (k per shared site) | Entropy (k/atom) | Free energy (meV/atom) |
| --- | --- | --- | --- | --- |
| 40000 | 1.55 ± 0.00 | 0.000 ± 0.000 | 0.1874 | −644.31 |
| 16000 | 1.55 ± 0.00 | 0.000 ± 0.000 | 0.1874 | −256.79 |
| 9000 | 1.54 ± 0.00 | 0.000 ± 0.000 | 0.1874 | −143.77 |
| 6000 | 1.54 ± 0.00 | 0.000 ± 0.000 | 0.1874 | −95.33 |
| 4000 | 1.53 ± 0.00 | 0.000 ± 0.000 | 0.1873 | −63.04 |
| 3000 | 1.52 ± 0.00 | 0.001 ± 0.000 | 0.1873 | −46.90 |
| 2400 | 1.51 ± 0.00 | 0.001 ± 0.000 | 0.1873 | −37.22 |
| 2000 | 1.50 ± 0.00 | 0.001 ± 0.000 | 0.1872 | −30.76 |
| 1700 | 1.49 ± 0.00 | 0.002 ± 0.000 | 0.1872 | −25.92 |
| 1450 | 1.48 ± 0.00 | 0.003 ± 0.000 | 0.1871 | −21.89 |
| 1200 | 1.47 ± 0.00 | 0.004 ± 0.000 | 0.1870 | −17.86 |
| 1050 | 1.45 ± 0.00 | 0.004 ± 0.000 | 0.1868 | −15.45 |
| 900 | 1.44 ± 0.00 | 0.007 ± 0.000 | 0.1866 | −13.04 |
| 780 | 1.42 ± 0.00 | 0.007 ± 0.000 | 0.1864 | −11.11 |
| 680 | 1.40 ± 0.00 | 0.012 ± 0.001 | 0.1861 | −9.50 |
| 600 | 1.39 ± 0.00 | 0.016 ± 0.001 | 0.1858 | −8.22 |
| 520 | 1.36 ± 0.00 | 0.020 ± 0.001 | 0.1852 | −6.94 |
| 450 | 1.33 ± 0.00 | 0.028 ± 0.002 | 0.1845 | −5.83 |
| 390 | 1.30 ± 0.00 | 0.032 ± 0.002 | 0.1836 | −4.87 |
| 340 | 1.26 ± 0.00 | 0.048 ± 0.002 | 0.1824 | −4.08 |
| 300 | 1.22 ± 0.00 | 0.056 ± 0.004 | 0.1810 | −3.46 |
| 260 | 1.17 ± 0.00 | 0.072 ± 0.002 | 0.1790 | −2.84 |
| 225 | 1.11 ± 0.00 | 0.118 ± 0.007 | 0.1760 | −2.30 |
| 195 | 1.04 ± 0.00 | 0.158 ± 0.010 | 0.1721 | −1.85 |
| 170 | 0.96 ± 0.00 | 0.214 ± 0.014 | 0.1670 | −1.49 |
| 145 | 0.85 ± 0.00 | 0.340 ± 0.023 | 0.1585 | −1.13 |
| 125 | 0.71 ± 0.00 | 0.437 ± 0.027 | 0.1470 | −0.87 |
| 118 | 0.65 ± 0.00 | 0.479 ± 0.025 | 0.1412 | −0.78 |
| 114 | 0.61 ± 0.00 | 0.561 ± 0.037 | 0.1373 | −0.74 |
| 109 | 0.56 ± 0.00 | 0.569 ± 0.023 | 0.1322 | −0.68 |
| 105 | 0.52 ± 0.00 | 0.566 ± 0.020 | 0.1279 | −0.63 |
| 100 | 0.47 ± 0.00 | 0.630 ± 0.026 | 0.1220 | −0.58 |
| 95 | 0.41 ± 0.00 | 0.605 ± 0.013 | 0.1151 | −0.53 |
| 90 | 0.36 ± 0.00 | 0.607 ± 0.024 | 0.1082 | −0.48 |
| 86 | 0.31 ± 0.00 | 0.537 ± 0.021 | 0.1020 | −0.44 |
| 82 | 0.27 ± 0.00 | 0.575 ± 0.022 | 0.0960 | −0.41 |
| 77 | 0.22 ± 0.00 | 0.496 ± 0.024 | 0.0881 | −0.37 |
| 75 | 0.20 ± 0.00 | 0.484 ± 0.024 | 0.0858 | −0.35 |
| 73 | 0.18 ± 0.00 | 0.504 ± 0.028 | 0.0823 | −0.34 |
| 62 | 0.09 ± 0.00 | 0.304 ± 0.020 | 0.0675 | −0.27 |
| 50 | 0.03 ± 0.00 | 0.195 ± 0.020 | 0.0535 | −0.20 |
| 40 | −0.01 ± 0.00 | 0.148 ± 0.022 | 0.0445 | −0.16 |

Order of Sr/Hg/Pb in those boxes. α is the Warren–Cowley parameter of a shell, with its number of neighbours: negative where unlike neighbours are commoner than by chance. The strongest wave's share of the occupations' variance, and the correlation beyond a quarter of the box along each axis (a root mean square), are near 0 without long-range order. Both leave out the order that comes from each element's preference for kinds of site, which the next table has, so they are also 0 in a crystal that is fully ordered in that way
| T (K) | α at 3.88 Å (6) | α at 5.49 Å (12) | α at 6.72 Å (8) | α at 7.76 Å (6) | α at 8.68 Å (24) | Strongest wave | Far along a | Far along b | Far along c |
| --- | --- | --- | --- | --- | --- | --- | --- | --- | --- |
| 40000 | 0.000 | −0.001 | 0.000 | 0.002 | −0.001 | 0.018 | 0.02 | 0.02 | 0.02 |
| 16000 | 0.000 | −0.001 | −0.001 | −0.001 | 0.000 | 0.019 | 0.02 | 0.02 | 0.02 |
| 9000 | 0.001 | −0.001 | 0.000 | −0.001 | 0.000 | 0.019 | 0.02 | 0.02 | 0.02 |
| 6000 | −0.003 | −0.001 | 0.000 | −0.001 | −0.001 | 0.018 | 0.02 | 0.02 | 0.02 |
| 4000 | −0.001 | −0.001 | −0.001 | −0.002 | −0.001 | 0.019 | 0.02 | 0.02 | 0.02 |
| 3000 | −0.001 | 0.000 | 0.000 | 0.001 | −0.001 | 0.019 | 0.02 | 0.02 | 0.02 |
| 2400 | 0.001 | −0.001 | 0.000 | 0.000 | 0.000 | 0.019 | 0.02 | 0.02 | 0.02 |
| 2000 | 0.001 | 0.000 | −0.001 | −0.001 | −0.001 | 0.019 | 0.02 | 0.02 | 0.02 |
| 1700 | 0.001 | −0.001 | 0.000 | −0.002 | −0.001 | 0.019 | 0.02 | 0.02 | 0.02 |
| 1450 | 0.002 | −0.002 | −0.001 | 0.000 | −0.001 | 0.019 | 0.02 | 0.02 | 0.02 |
| 1200 | −0.002 | 0.000 | 0.000 | 0.000 | −0.001 | 0.019 | 0.02 | 0.02 | 0.02 |
| 1050 | 0.002 | −0.002 | 0.000 | −0.002 | −0.001 | 0.018 | 0.02 | 0.02 | 0.02 |
| 900 | 0.002 | 0.000 | 0.000 | −0.003 | −0.001 | 0.019 | 0.02 | 0.02 | 0.02 |
| 780 | 0.001 | −0.002 | −0.002 | −0.002 | 0.000 | 0.019 | 0.02 | 0.02 | 0.02 |
| 680 | 0.001 | −0.001 | −0.002 | −0.005 | −0.001 | 0.018 | 0.02 | 0.02 | 0.02 |
| 600 | 0.002 | 0.000 | 0.001 | −0.004 | −0.001 | 0.018 | 0.02 | 0.02 | 0.02 |
| 520 | 0.003 | −0.002 | −0.001 | −0.005 | −0.002 | 0.019 | 0.02 | 0.02 | 0.02 |
| 450 | 0.002 | 0.000 | 0.001 | −0.005 | −0.003 | 0.018 | 0.02 | 0.02 | 0.02 |
| 390 | 0.001 | −0.001 | 0.000 | −0.006 | −0.001 | 0.019 | 0.02 | 0.02 | 0.02 |
| 340 | 0.001 | 0.000 | 0.000 | −0.007 | −0.003 | 0.019 | 0.02 | 0.02 | 0.02 |
| 300 | −0.001 | 0.000 | −0.004 | −0.011 | −0.003 | 0.018 | 0.02 | 0.02 | 0.02 |
| 260 | −0.003 | 0.001 | 0.000 | −0.012 | −0.003 | 0.018 | 0.02 | 0.02 | 0.02 |
| 225 | −0.004 | 0.001 | −0.001 | −0.018 | −0.004 | 0.018 | 0.02 | 0.02 | 0.02 |
| 195 | −0.009 | 0.003 | −0.005 | −0.025 | −0.005 | 0.018 | 0.02 | 0.02 | 0.02 |
| 170 | −0.011 | 0.005 | −0.006 | −0.035 | −0.006 | 0.018 | 0.02 | 0.02 | 0.02 |
| 145 | −0.020 | 0.008 | −0.014 | −0.047 | −0.008 | 0.018 | 0.02 | 0.02 | 0.02 |
| 125 | −0.030 | 0.015 | −0.023 | −0.064 | −0.011 | 0.018 | 0.02 | 0.02 | 0.02 |
| 118 | −0.035 | 0.019 | −0.030 | −0.072 | −0.012 | 0.018 | 0.02 | 0.02 | 0.02 |
| 114 | −0.040 | 0.022 | −0.033 | −0.076 | −0.014 | 0.018 | 0.02 | 0.02 | 0.02 |
| 109 | −0.046 | 0.026 | −0.039 | −0.081 | −0.016 | 0.018 | 0.02 | 0.02 | 0.02 |
| 105 | −0.051 | 0.031 | −0.044 | −0.085 | −0.018 | 0.018 | 0.02 | 0.02 | 0.02 |
| 100 | −0.057 | 0.036 | −0.050 | −0.090 | −0.020 | 0.018 | 0.02 | 0.02 | 0.02 |
| 95 | −0.066 | 0.044 | −0.058 | −0.096 | −0.023 | 0.018 | 0.02 | 0.02 | 0.02 |
| 90 | −0.073 | 0.050 | −0.066 | −0.100 | −0.027 | 0.017 | 0.02 | 0.02 | 0.02 |
| 86 | −0.082 | 0.059 | −0.074 | −0.103 | −0.030 | 0.017 | 0.02 | 0.02 | 0.02 |
| 82 | −0.090 | 0.066 | −0.081 | −0.106 | −0.034 | 0.017 | 0.02 | 0.02 | 0.02 |
| 77 | −0.101 | 0.076 | −0.091 | −0.108 | −0.038 | 0.016 | 0.02 | 0.02 | 0.02 |
| 75 | −0.104 | 0.080 | −0.094 | −0.108 | −0.040 | 0.016 | 0.02 | 0.02 | 0.02 |
| 73 | −0.109 | 0.084 | −0.098 | −0.109 | −0.042 | 0.016 | 0.02 | 0.02 | 0.02 |
| 62 | −0.129 | 0.106 | −0.116 | −0.111 | −0.051 | 0.015 | 0.02 | 0.02 | 0.02 |
| 50 | −0.147 | 0.126 | −0.131 | −0.110 | −0.058 | 0.015 | 0.02 | 0.02 | 0.02 |
| 40 | −0.159 | 0.139 | −0.140 | −0.109 | −0.062 | 0.015 | 0.02 | 0.02 | 0.01 |

The three sizes side by side, as 6×2×2 / 6×4×4 / 12×4×4 cells, with about 910 / 118 / 35 kept sweeps at each temperature. A larger box whose energy stays above a smaller one's may have fallen out of equilibrium, and its entropy is then too high
| T (K) | Energy (meV/atom) | Heat capacity (k per shared site) | Strongest wave of Sr/Hg/Pb |
| --- | --- | --- | --- |
| 40000 | 1.55 / 1.55 / 1.55 | 0.00 / 0.00 / 0.00 | 0.12 / 0.04 / 0.02 |
| 16000 | 1.55 / 1.55 / 1.55 | 0.00 / 0.00 / 0.00 | 0.12 / 0.04 / 0.02 |
| 9000 | 1.54 / 1.54 / 1.54 | 0.00 / 0.00 / 0.00 | 0.12 / 0.03 / 0.02 |
| 6000 | 1.54 / 1.54 / 1.54 | 0.00 / 0.00 / 0.00 | 0.12 / 0.04 / 0.02 |
| 4000 | 1.53 / 1.53 / 1.53 | 0.00 / 0.00 / 0.00 | 0.12 / 0.03 / 0.02 |
| 3000 | 1.52 / 1.52 / 1.52 | 0.00 / 0.00 / 0.00 | 0.12 / 0.04 / 0.02 |
| 2400 | 1.51 / 1.51 / 1.51 | 0.00 / 0.00 / 0.00 | 0.12 / 0.03 / 0.02 |
| 2000 | 1.50 / 1.50 / 1.50 | 0.00 / 0.00 / 0.00 | 0.12 / 0.04 / 0.02 |
| 1700 | 1.49 / 1.50 / 1.49 | 0.00 / 0.00 / 0.00 | 0.12 / 0.03 / 0.02 |
| 1450 | 1.48 / 1.48 / 1.48 | 0.00 / 0.00 / 0.00 | 0.12 / 0.04 / 0.02 |
| 1200 | 1.47 / 1.47 / 1.47 | 0.00 / 0.00 / 0.00 | 0.12 / 0.03 / 0.02 |
| 1050 | 1.46 / 1.46 / 1.45 | 0.01 / 0.01 / 0.00 | 0.12 / 0.03 / 0.02 |
| 900 | 1.44 / 1.44 / 1.44 | 0.01 / 0.01 / 0.01 | 0.12 / 0.03 / 0.02 |
| 780 | 1.42 / 1.42 / 1.42 | 0.01 / 0.01 / 0.01 | 0.12 / 0.03 / 0.02 |
| 680 | 1.40 / 1.40 / 1.40 | 0.01 / 0.01 / 0.01 | 0.12 / 0.04 / 0.02 |
| 600 | 1.38 / 1.38 / 1.39 | 0.02 / 0.02 / 0.02 | 0.12 / 0.03 / 0.02 |
| 520 | 1.36 / 1.36 / 1.36 | 0.02 / 0.02 / 0.02 | 0.12 / 0.03 / 0.02 |
| 450 | 1.33 / 1.33 / 1.33 | 0.03 / 0.03 / 0.03 | 0.12 / 0.03 / 0.02 |
| 390 | 1.30 / 1.29 / 1.30 | 0.04 / 0.04 / 0.03 | 0.12 / 0.03 / 0.02 |
| 340 | 1.26 / 1.26 / 1.26 | 0.05 / 0.05 / 0.05 | 0.12 / 0.03 / 0.02 |
| 300 | 1.22 / 1.22 / 1.22 | 0.06 / 0.06 / 0.06 | 0.12 / 0.03 / 0.02 |
| 260 | 1.17 / 1.17 / 1.17 | 0.09 / 0.09 / 0.07 | 0.12 / 0.03 / 0.02 |
| 225 | 1.11 / 1.11 / 1.11 | 0.12 / 0.12 / 0.12 | 0.11 / 0.03 / 0.02 |
| 195 | 1.04 / 1.04 / 1.04 | 0.15 / 0.17 / 0.16 | 0.11 / 0.03 / 0.02 |
| 170 | 0.96 / 0.96 / 0.96 | 0.22 / 0.20 / 0.21 | 0.11 / 0.03 / 0.02 |
| 145 | 0.84 / 0.85 / 0.85 | 0.33 / 0.31 / 0.34 | 0.11 / 0.03 / 0.02 |
| 125 | 0.71 / 0.71 / 0.71 | 0.46 / 0.45 / 0.44 | 0.10 / 0.03 / 0.02 |
| 118 | 0.65 / 0.65 / 0.65 | 0.50 / 0.52 / 0.48 | 0.10 / 0.03 / 0.02 |
| 114 | 0.61 / 0.61 / 0.61 | 0.55 / 0.50 / 0.56 | 0.10 / 0.03 / 0.02 |
| 109 | 0.56 / 0.56 / 0.56 | 0.58 / 0.62 / 0.57 | 0.10 / 0.03 / 0.02 |
| 105 | 0.52 / 0.53 / 0.52 | 0.59 / 0.59 / 0.57 | 0.10 / 0.03 / 0.02 |
| 100 | 0.47 / 0.47 / 0.47 | 0.64 / 0.61 / 0.63 | 0.09 / 0.03 / 0.02 |
| 95 | 0.41 / 0.42 / 0.41 | 0.68 / 0.65 / 0.61 | 0.09 / 0.03 / 0.02 |
| 90 | 0.35 / 0.36 / 0.36 | 0.63 / 0.66 / 0.61 | 0.09 / 0.03 / 0.02 |
| 86 | 0.31 / 0.31 / 0.31 | 0.65 / 0.60 / 0.54 | 0.08 / 0.03 / 0.02 |
| 82 | 0.27 / 0.27 / 0.27 | 0.59 / 0.62 / 0.58 | 0.08 / 0.03 / 0.02 |
| 77 | 0.22 / 0.22 / 0.22 | 0.57 / 0.57 / 0.50 | 0.08 / 0.03 / 0.02 |
| 75 | 0.19 / 0.20 / 0.20 | 0.56 / 0.55 / 0.48 | 0.07 / 0.03 / 0.02 |
| 73 | 0.17 / 0.18 / 0.18 | 0.54 / 0.51 / 0.50 | 0.07 / 0.03 / 0.02 |
| 62 | 0.09 / 0.09 / 0.09 | 0.39 / 0.40 / 0.30 | 0.06 / 0.03 / 0.01 |
| 50 | 0.02 / 0.03 / 0.03 | 0.24 / 0.22 / 0.19 | 0.06 / 0.03 / 0.02 |
| 40 | −0.01 / −0.01 / −0.01 | 0.18 / 0.16 / 0.15 | 0.06 / 0.03 / 0.01 |

Further known sources of error: the form of the fit or interpolation.
